# Tests for magnetic moments: Zr5Se4Xe12N24Cl12

The nominal charges in Zr5Se4Xe12N24Cl12 are Zr +4, Se +4, Xe +4, N -3 and Cl -1.

Our DFT code, spin-polarised r²SCAN, polymorph F1 (state F1-1), seeded moments: parallel (some lines and columns)
Crystal: 57 atoms, lattice volume = 1801.330 Å³
Starting moments: Σ|m| = 57 μB on 57 of 57 sites
SCF iter   1: F=-129003.929132 eV  dr2=1.23e3  M=28.012 μB ∫|m|=29.786 μB
SCF iter   2: F=-130121.476361 eV  dr2=2.60e1  M=0.000 μB ∫|m|=3.701 μB
SCF iter  11: F=-130130.523293 eV  dr2=3.56e-4  M=0.000 μB ∫|m|=0.019 μB
SCF iter  20: F=-130130.523642 eV  dr2=2.25e-10  M=0.000 μB ∫|m|=0.000 μB
SCF converged after 20 iterations
Magnetization: 0.0000 μB (212.0000 up, 212.0000 down)
Absolute magnetization: 0.0001 μB (∫|ρ↑−ρ↓|, with the PAW one-centre terms)
E sigma→0 (E₀):  -130130.523642 eV

Our DFT code, spin-polarised r²SCAN, polymorph F1 (state F1-1), seeded moments: opposed 1 (some lines and columns)
Crystal: 57 atoms, lattice volume = 1801.330 Å³
Starting moments: Σ|m| = 57 μB on 57 of 57 sites
SCF iter   1: F=-128888.530567 eV  dr2=1.34e3  M=3.305 μB ∫|m|=32.108 μB
SCF iter   2: F=-130119.268396 eV  dr2=2.78e1  M=0.000 μB ∫|m|=9.410 μB
SCF iter  12: F=-130130.522509 eV  dr2=6.13e-4  M=0.000 μB ∫|m|=0.219 μB
SCF iter  22: F=-130130.523642 eV  dr2=1.37e-10  M=0.000 μB ∫|m|=0.000 μB
SCF converged after 22 iterations
Magnetization: 0.0000 μB (212.0000 up, 212.0000 down)
Absolute magnetization: 0.0001 μB (∫|ρ↑−ρ↓|, with the PAW one-centre terms)
E sigma→0 (E₀):  -130130.523642 eV

Our DFT code, spin-polarised r²SCAN, polymorph F1 (state F1-1), seeded moments: opposed 2 (some lines and columns)
Crystal: 57 atoms, lattice volume = 1801.330 Å³
Starting moments: Σ|m| = 57 μB on 57 of 57 sites
SCF iter   1: F=-128894.748463 eV  dr2=1.34e3  M=-2.301 μB ∫|m|=30.953 μB
SCF iter   2: F=-130119.486103 eV  dr2=2.81e1  M=0.000 μB ∫|m|=7.100 μB
SCF iter  11: F=-130130.521036 eV  dr2=6.04e-4  M=0.000 μB ∫|m|=0.241 μB
SCF iter  21: F=-130130.523642 eV  dr2=1.08e-9  M=0.000 μB ∫|m|=0.000 μB
SCF converged after 21 iterations
Magnetization: 0.0000 μB (212.0000 up, 212.0000 down)
Absolute magnetization: 0.0001 μB (∫|ρ↑−ρ↓|, with the PAW one-centre terms)
E sigma→0 (E₀):  -130130.523642 eV

Our DFT code, spin-polarised r²SCAN, polymorph S190, seeded moments: parallel (some lines and columns)
Crystal: 57 atoms, lattice volume = 1858.969 Å³
Starting moments: Σ|m| = 57 μB on 57 of 57 sites
SCF iter   1: F=-128918.217960 eV  dr2=1.32e3  M=28.026 μB ∫|m|=29.848 μB
SCF iter   2: F=-130120.097488 eV  dr2=2.81e1  M=0.000 μB ∫|m|=3.701 μB
SCF iter  11: F=-130130.298389 eV  dr2=5.88e-4  M=0.000 μB ∫|m|=0.020 μB
SCF iter  20: F=-130130.299372 eV  dr2=4.94e-10  M=0.000 μB ∫|m|=0.000 μB
SCF converged after 20 iterations
Magnetization: 0.0000 μB (212.0000 up, 212.0000 down)
Absolute magnetization: 0.0001 μB (∫|ρ↑−ρ↓|, with the PAW one-centre terms)
E sigma→0 (E₀):  -130130.299372 eV

Our DFT code, spin-polarised r²SCAN, polymorph S190, seeded moments: opposed 1 (some lines and columns)
Crystal: 57 atoms, lattice volume = 1858.969 Å³
Starting moments: Σ|m| = 57 μB on 57 of 57 sites
SCF iter   1: F=-128908.473713 eV  dr2=1.32e3  M=2.225 μB ∫|m|=31.121 μB
SCF iter   2: F=-130117.319344 eV  dr2=3.01e1  M=0.000 μB ∫|m|=9.573 μB
SCF iter  12: F=-130130.298374 eV  dr2=4.97e-4  M=0.000 μB ∫|m|=0.204 μB
SCF iter  22: F=-130130.299372 eV  dr2=1.45e-10  M=0.000 μB ∫|m|=0.000 μB
SCF converged after 22 iterations
Magnetization: 0.0000 μB (212.0000 up, 212.0000 down)
Absolute magnetization: 0.0001 μB (∫|ρ↑−ρ↓|, with the PAW one-centre terms)
E sigma→0 (E₀):  -130130.299372 eV

Our DFT code, spin-polarised r²SCAN, polymorph S190, seeded moments: opposed 2 (some lines and columns)
Crystal: 57 atoms, lattice volume = 1858.969 Å³
Starting moments: Σ|m| = 57 μB on 57 of 57 sites
SCF iter   1: F=-128851.302927 eV  dr2=1.38e3  M=7.101 μB ∫|m|=30.781 μB
SCF iter   2: F=-130118.835795 eV  dr2=2.88e1  M=0.000 μB ∫|m|=7.440 μB
SCF iter  11: F=-130130.296374 eV  dr2=7.32e-4  M=0.000 μB ∫|m|=0.248 μB
SCF iter  21: F=-130130.299372 eV  dr2=8.96e-10  M=0.000 μB ∫|m|=0.000 μB
SCF converged after 21 iterations
Magnetization: 0.0000 μB (212.0000 up, 212.0000 down)
Absolute magnetization: 0.0001 μB (∫|ρ↑−ρ↓|, with the PAW one-centre terms)
E sigma→0 (E₀):  -130130.299372 eV

Our DFT code, spin-polarised r²SCAN, polymorph S2, seeded moments: parallel (some lines and columns)
Crystal: 57 atoms, lattice volume = 1807.864 Å³
Starting moments: Σ|m| = 57 μB on 57 of 57 sites
SCF iter   1: F=-129066.617343 eV  dr2=1.16e3  M=27.071 μB ∫|m|=28.908 μB
SCF iter   2: F=-130121.542785 eV  dr2=2.58e1  M=0.000 μB ∫|m|=3.708 μB
SCF iter  10: F=-130130.515688 eV  dr2=3.86e-3  M=0.000 μB ∫|m|=0.046 μB
SCF iter  19: F=-130130.517015 eV  dr2=1.00e-9  M=0.000 μB ∫|m|=0.000 μB
SCF converged after 19 iterations
Magnetization: 0.0000 μB (212.0000 up, 212.0000 down)
Absolute magnetization: 0.0001 μB (∫|ρ↑−ρ↓|, with the PAW one-centre terms)
E sigma→0 (E₀):  -130130.517015 eV

Our DFT code, spin-polarised r²SCAN, polymorph S2, seeded moments: opposed 1 (some lines and columns)
Crystal: 57 atoms, lattice volume = 1807.864 Å³
Starting moments: Σ|m| = 57 μB on 57 of 57 sites
SCF iter   1: F=-129065.320283 eV  dr2=1.16e3  M=3.519 μB ∫|m|=29.712 μB
SCF iter   2: F=-130118.956093 eV  dr2=2.77e1  M=0.000 μB ∫|m|=9.441 μB
SCF iter  12: F=-130130.515895 eV  dr2=6.22e-4  M=0.000 μB ∫|m|=0.217 μB
SCF iter  23: F=-130130.517015 eV  dr2=4.14e-11  M=0.000 μB ∫|m|=0.000 μB
SCF converged after 23 iterations
Magnetization: 0.0000 μB (212.0000 up, 212.0000 down)
Absolute magnetization: 0.0001 μB (∫|ρ↑−ρ↓|, with the PAW one-centre terms)
E sigma→0 (E₀):  -130130.517015 eV

Our DFT code, spin-polarised r²SCAN, polymorph S2, seeded moments: opposed 2 (some lines and columns)
Crystal: 57 atoms, lattice volume = 1807.864 Å³
Starting moments: Σ|m| = 57 μB on 57 of 57 sites
SCF iter   1: F=-129020.566797 eV  dr2=1.20e3  M=-4.611 μB ∫|m|=30.791 μB
SCF iter   2: F=-130119.735602 eV  dr2=2.72e1  M=0.000 μB ∫|m|=7.775 μB
SCF iter  12: F=-130130.516125 eV  dr2=4.30e-4  M=0.000 μB ∫|m|=0.170 μB
SCF iter  22: F=-130130.517015 eV  dr2=2.67e-10  M=0.000 μB ∫|m|=0.000 μB
SCF converged after 22 iterations
Magnetization: 0.0000 μB (212.0000 up, 212.0000 down)
Absolute magnetization: 0.0001 μB (∫|ρ↑−ρ↓|, with the PAW one-centre terms)
E sigma→0 (E₀):  -130130.517015 eV

Our DFT code, spin-polarised r²SCAN, polymorph S680, seeded moments: parallel (some lines and columns)
Crystal: 57 atoms, lattice volume = 1914.761 Å³
Starting moments: Σ|m| = 57 μB on 57 of 57 sites
SCF iter   1: F=-129307.932649 eV  dr2=8.96e2  M=21.156 μB ∫|m|=23.179 μB
SCF iter   2: F=-130118.375217 eV  dr2=2.83e1  M=0.000 μB ∫|m|=3.692 μB
SCF iter  11: F=-130129.876849 eV  dr2=4.11e-4  M=0.000 μB ∫|m|=0.014 μB
SCF iter  20: F=-130129.878214 eV  dr2=4.22e-10  M=0.000 μB ∫|m|=0.000 μB
SCF converged after 20 iterations
Magnetization: 0.0000 μB (212.0000 up, 212.0000 down)
Absolute magnetization: 0.0000 μB (∫|ρ↑−ρ↓|, with the PAW one-centre terms)
E sigma→0 (E₀):  -130129.878214 eV

Our DFT code, spin-polarised r²SCAN, polymorph S680, seeded moments: opposed 1 (some lines and columns)
Crystal: 57 atoms, lattice volume = 1914.761 Å³
Starting moments: Σ|m| = 57 μB on 57 of 57 sites
SCF iter   1: F=-129266.187611 eV  dr2=9.38e2  M=0.650 μB ∫|m|=28.478 μB
SCF iter   2: F=-130117.058534 eV  dr2=2.84e1  M=0.000 μB ∫|m|=9.560 μB
SCF iter  11: F=-130129.875957 eV  dr2=9.81e-4  M=0.000 μB ∫|m|=0.304 μB
SCF iter  21: F=-130129.878214 eV  dr2=7.48e-10  M=0.000 μB ∫|m|=0.000 μB
SCF converged after 21 iterations
Magnetization: 0.0000 μB (212.0000 up, 212.0000 down)
Absolute magnetization: 0.0001 μB (∫|ρ↑−ρ↓|, with the PAW one-centre terms)
E sigma→0 (E₀):  -130129.878214 eV

Our DFT code, spin-polarised r²SCAN, polymorph S680, seeded moments: opposed 2 (some lines and columns)
Crystal: 57 atoms, lattice volume = 1914.761 Å³
Starting moments: Σ|m| = 57 μB on 57 of 57 sites
SCF iter   1: F=-129251.952644 eV  dr2=9.53e2  M=-2.132 μB ∫|m|=26.387 μB
SCF iter   2: F=-130117.598079 eV  dr2=2.82e1  M=0.000 μB ∫|m|=7.440 μB
SCF iter  11: F=-130129.876160 eV  dr2=6.87e-4  M=0.000 μB ∫|m|=0.240 μB
SCF iter  21: F=-130129.878214 eV  dr2=7.75e-10  M=0.000 μB ∫|m|=0.000 μB
SCF converged after 21 iterations
Magnetization: 0.0000 μB (212.0000 up, 212.0000 down)
Absolute magnetization: 0.0001 μB (∫|ρ↑−ρ↓|, with the PAW one-centre terms)
E sigma→0 (E₀):  -130129.878214 eV

Our DFT code, spin-polarised r²SCAN, polymorph S11, seeded moments: parallel (some lines and columns)
Crystal: 57 atoms, lattice volume = 1803.321 Å³
Starting moments: Σ|m| = 57 μB on 57 of 57 sites
SCF iter   1: F=-129011.935278 eV  dr2=1.22e3  M=27.867 μB ∫|m|=29.658 μB
SCF iter   2: F=-130121.153002 eV  dr2=2.65e1  M=0.000 μB ∫|m|=3.713 μB
SCF iter  11: F=-130130.485382 eV  dr2=4.16e-4  M=0.000 μB ∫|m|=0.020 μB
SCF iter  20: F=-130130.485706 eV  dr2=2.56e-10  M=0.000 μB ∫|m|=0.000 μB
SCF converged after 20 iterations
Magnetization: 0.0000 μB (212.0000 up, 212.0000 down)
Absolute magnetization: 0.0001 μB (∫|ρ↑−ρ↓|, with the PAW one-centre terms)
E sigma→0 (E₀):  -130130.485706 eV

Our DFT code, spin-polarised r²SCAN, polymorph S11, seeded moments: opposed 1 (some lines and columns)
Crystal: 57 atoms, lattice volume = 1803.321 Å³
Starting moments: Σ|m| = 57 μB on 57 of 57 sites
SCF iter   1: F=-128933.754820 eV  dr2=1.30e3  M=-0.713 μB ∫|m|=31.083 μB
SCF iter   2: F=-130119.079495 eV  dr2=2.80e1  M=0.000 μB ∫|m|=9.027 μB
SCF iter  12: F=-130130.484687 eV  dr2=5.15e-4  M=0.000 μB ∫|m|=0.201 μB
SCF iter  23: F=-130130.485706 eV  dr2=5.27e-11  M=0.000 μB ∫|m|=0.000 μB
SCF converged after 23 iterations
Magnetization: 0.0000 μB (212.0000 up, 212.0000 down)
Absolute magnetization: 0.0000 μB (∫|ρ↑−ρ↓|, with the PAW one-centre terms)
E sigma→0 (E₀):  -130130.485706 eV

Our DFT code, spin-polarised r²SCAN, polymorph S11, seeded moments: opposed 2 (some lines and columns)
Crystal: 57 atoms, lattice volume = 1803.321 Å³
Starting moments: Σ|m| = 57 μB on 57 of 57 sites
SCF iter   1: F=-128915.774283 eV  dr2=1.32e3  M=4.082 μB ∫|m|=31.375 μB
SCF iter   2: F=-130120.122209 eV  dr2=2.68e1  M=0.000 μB ∫|m|=7.347 μB
SCF iter  12: F=-130130.484944 eV  dr2=3.77e-4  M=0.000 μB ∫|m|=0.157 μB
SCF iter  22: F=-130130.485706 eV  dr2=1.24e-10  M=0.000 μB ∫|m|=0.000 μB
SCF converged after 22 iterations
Magnetization: 0.0000 μB (212.0000 up, 212.0000 down)
Absolute magnetization: 0.0001 μB (∫|ρ↑−ρ↓|, with the PAW one-centre terms)
E sigma→0 (E₀):  -130130.485706 eV

Our DFT code, spin-polarised r²SCAN, polymorph S17, seeded moments: parallel (some lines and columns)
Crystal: 57 atoms, lattice volume = 1809.856 Å³
Starting moments: Σ|m| = 57 μB on 57 of 57 sites
SCF iter   1: F=-129027.360375 eV  dr2=1.20e3  M=27.041 μB ∫|m|=28.859 μB
SCF iter   2: F=-130121.235948 eV  dr2=2.64e1  M=0.000 μB ∫|m|=3.704 μB
SCF iter  11: F=-130130.480928 eV  dr2=4.02e-4  M=0.000 μB ∫|m|=0.020 μB
SCF iter  20: F=-130130.482053 eV  dr2=3.00e-10  M=0.000 μB ∫|m|=0.000 μB
SCF converged after 20 iterations
Magnetization: 0.0000 μB (212.0000 up, 212.0000 down)
Absolute magnetization: 0.0001 μB (∫|ρ↑−ρ↓|, with the PAW one-centre terms)
E sigma→0 (E₀):  -130130.482053 eV

Our DFT code, spin-polarised r²SCAN, polymorph S17, seeded moments: opposed 1 (some lines and columns)
Crystal: 57 atoms, lattice volume = 1809.856 Å³
Starting moments: Σ|m| = 57 μB on 57 of 57 sites
SCF iter   1: F=-128939.883985 eV  dr2=1.29e3  M=2.957 μB ∫|m|=30.869 μB
SCF iter   2: F=-130119.156016 eV  dr2=2.79e1  M=0.000 μB ∫|m|=9.405 μB
SCF iter  12: F=-130130.481052 eV  dr2=5.27e-4  M=0.000 μB ∫|m|=0.204 μB
SCF iter  22: F=-130130.482053 eV  dr2=1.10e-10  M=0.000 μB ∫|m|=0.000 μB
SCF converged after 22 iterations
Magnetization: 0.0000 μB (212.0000 up, 212.0000 down)
Absolute magnetization: 0.0001 μB (∫|ρ↑−ρ↓|, with the PAW one-centre terms)
E sigma→0 (E₀):  -130130.482053 eV

Our DFT code, spin-polarised r²SCAN, polymorph S17, seeded moments: opposed 2 (some lines and columns)
Crystal: 57 atoms, lattice volume = 1809.856 Å³
Starting moments: Σ|m| = 57 μB on 57 of 57 sites
SCF iter   1: F=-128950.247219 eV  dr2=1.28e3  M=5.401 μB ∫|m|=29.633 μB
SCF iter   2: F=-130119.486653 eV  dr2=2.80e1  M=0.000 μB ∫|m|=7.073 μB
SCF iter  11: F=-130130.478980 eV  dr2=6.28e-4  M=0.000 μB ∫|m|=0.227 μB
SCF iter  21: F=-130130.482053 eV  dr2=8.22e-10  M=0.000 μB ∫|m|=0.000 μB
SCF converged after 21 iterations
Magnetization: 0.0000 μB (212.0000 up, 212.0000 down)
Absolute magnetization: 0.0001 μB (∫|ρ↑−ρ↓|, with the PAW one-centre terms)
E sigma→0 (E₀):  -130130.482053 eV

Our DFT code, spin-polarised r²SCAN, polymorph S3, seeded moments: parallel (some lines and columns)
Crystal: 57 atoms, lattice volume = 1799.687 Å³
Starting moments: Σ|m| = 57 μB on 57 of 57 sites
SCF iter   1: F=-129038.892477 eV  dr2=1.19e3  M=26.754 μB ∫|m|=28.584 μB
SCF iter   2: F=-130121.095151 eV  dr2=2.66e1  M=0.000 μB ∫|m|=3.706 μB
SCF iter  11: F=-130130.495792 eV  dr2=4.44e-4  M=0.000 μB ∫|m|=0.020 μB
SCF iter  20: F=-130130.496181 eV  dr2=2.72e-10  M=0.000 μB ∫|m|=0.000 μB
SCF converged after 20 iterations
Magnetization: 0.0000 μB (212.0000 up, 212.0000 down)
Absolute magnetization: 0.0000 μB (∫|ρ↑−ρ↓|, with the PAW one-centre terms)
E sigma→0 (E₀):  -130130.496181 eV

Our DFT code, spin-polarised r²SCAN, polymorph S3, seeded moments: opposed 1 (some lines and columns)
Crystal: 57 atoms, lattice volume = 1799.687 Å³
Starting moments: Σ|m| = 57 μB on 57 of 57 sites
SCF iter   1: F=-129053.138521 eV  dr2=1.17e3  M=-4.412 μB ∫|m|=29.342 μB
SCF iter   2: F=-130118.616440 eV  dr2=2.83e1  M=0.000 μB ∫|m|=9.253 μB
SCF iter  12: F=-130130.495240 eV  dr2=4.60e-4  M=0.000 μB ∫|m|=0.193 μB
SCF iter  22: F=-130130.496181 eV  dr2=6.50e-11  M=0.000 μB ∫|m|=0.000 μB
SCF converged after 22 iterations
Magnetization: 0.0000 μB (212.0000 up, 212.0000 down)
Absolute magnetization: 0.0001 μB (∫|ρ↑−ρ↓|, with the PAW one-centre terms)
E sigma→0 (E₀):  -130130.496181 eV

Our DFT code, spin-polarised r²SCAN, polymorph S3, seeded moments: opposed 2 (some lines and columns)
Crystal: 57 atoms, lattice volume = 1799.687 Å³
Starting moments: Σ|m| = 57 μB on 57 of 57 sites
SCF iter   1: F=-129010.580310 eV  dr2=1.22e3  M=-5.669 μB ∫|m|=28.818 μB
SCF iter   2: F=-130119.661539 eV  dr2=2.76e1  M=0.000 μB ∫|m|=6.987 μB
SCF iter  12: F=-130130.495302 eV  dr2=3.48e-4  M=0.000 μB ∫|m|=0.152 μB
SCF iter  22: F=-130130.496181 eV  dr2=1.56e-10  M=0.000 μB ∫|m|=0.000 μB
SCF converged after 22 iterations
Magnetization: 0.0000 μB (212.0000 up, 212.0000 down)
Absolute magnetization: 0.0001 μB (∫|ρ↑−ρ↓|, with the PAW one-centre terms)
E sigma→0 (E₀):  -130130.496181 eV

Our DFT code, spin-polarised r²SCAN, polymorph S4, seeded moments: parallel (some lines and columns)
Crystal: 57 atoms, lattice volume = 1799.243 Å³
Starting moments: Σ|m| = 57 μB on 57 of 57 sites
SCF iter   1: F=-129042.456153 eV  dr2=1.19e3  M=26.873 μB ∫|m|=28.693 μB
SCF iter   2: F=-130121.395308 eV  dr2=2.61e1  M=0.000 μB ∫|m|=3.697 μB
SCF iter  11: F=-130130.492797 eV  dr2=3.38e-4  M=0.000 μB ∫|m|=0.019 μB
SCF iter  20: F=-130130.493142 eV  dr2=2.50e-10  M=0.000 μB ∫|m|=0.000 μB
SCF converged after 20 iterations
Magnetization: 0.0000 μB (212.0000 up, 212.0000 down)
Absolute magnetization: 0.0001 μB (∫|ρ↑−ρ↓|, with the PAW one-centre terms)
E sigma→0 (E₀):  -130130.493142 eV

Our DFT code, spin-polarised r²SCAN, polymorph S4, seeded moments: opposed 1 (some lines and columns)
Crystal: 57 atoms, lattice volume = 1799.243 Å³
Starting moments: Σ|m| = 57 μB on 57 of 57 sites
SCF iter   1: F=-128981.928543 eV  dr2=1.25e3  M=1.178 μB ∫|m|=31.013 μB
SCF iter   2: F=-130119.051458 eV  dr2=2.80e1  M=0.000 μB ∫|m|=9.045 μB
SCF iter  12: F=-130130.492063 eV  dr2=5.71e-4  M=0.000 μB ∫|m|=0.205 μB
SCF iter  23: F=-130130.493142 eV  dr2=4.15e-11  M=0.000 μB ∫|m|=0.000 μB
SCF converged after 23 iterations
Magnetization: 0.0000 μB (212.0000 up, 212.0000 down)
Absolute magnetization: 0.0001 μB (∫|ρ↑−ρ↓|, with the PAW one-centre terms)
E sigma→0 (E₀):  -130130.493142 eV

Our DFT code, spin-polarised r²SCAN, polymorph S4, seeded moments: opposed 2 (some lines and columns)
Crystal: 57 atoms, lattice volume = 1799.243 Å³
Starting moments: Σ|m| = 57 μB on 57 of 57 sites
SCF iter   1: F=-129014.190790 eV  dr2=1.21e3  M=-2.502 μB ∫|m|=28.224 μB
SCF iter   2: F=-130119.151725 eV  dr2=2.83e1  M=0.000 μB ∫|m|=6.780 μB
SCF iter  12: F=-130130.492282 eV  dr2=3.02e-4  M=0.000 μB ∫|m|=0.142 μB
SCF iter  22: F=-130130.493142 eV  dr2=2.07e-10  M=0.000 μB ∫|m|=0.000 μB
SCF converged after 22 iterations
Magnetization: 0.0000 μB (212.0000 up, 212.0000 down)
Absolute magnetization: 0.0001 μB (∫|ρ↑−ρ↓|, with the PAW one-centre terms)
E sigma→0 (E₀):  -130130.493142 eV

Our DFT code, spin-polarised r²SCAN, polymorph S45, seeded moments: parallel (some lines and columns)
Crystal: 57 atoms, lattice volume = 1822.243 Å³
Starting moments: Σ|m| = 57 μB on 57 of 57 sites
SCF iter   1: F=-129049.230653 eV  dr2=1.18e3  M=27.929 μB ∫|m|=29.724 μB
SCF iter   2: F=-130121.868122 eV  dr2=2.52e1  M=0.000 μB ∫|m|=3.703 μB
SCF iter  10: F=-130130.481000 eV  dr2=3.12e-3  M=0.000 μB ∫|m|=0.051 μB
SCF iter  19: F=-130130.482111 eV  dr2=9.12e-10  M=0.000 μB ∫|m|=0.000 μB
SCF converged after 19 iterations
Magnetization: 0.0000 μB (212.0000 up, 212.0000 down)
Absolute magnetization: 0.0001 μB (∫|ρ↑−ρ↓|, with the PAW one-centre terms)
E sigma→0 (E₀):  -130130.482111 eV

Our DFT code, spin-polarised r²SCAN, polymorph S45, seeded moments: opposed 1 (some lines and columns)
Crystal: 57 atoms, lattice volume = 1822.243 Å³
Starting moments: Σ|m| = 57 μB on 57 of 57 sites
SCF iter   1: F=-129045.122333 eV  dr2=1.18e3  M=1.479 μB ∫|m|=30.775 μB
SCF iter   2: F=-130119.153705 eV  dr2=2.76e1  M=0.000 μB ∫|m|=9.067 μB
SCF iter  12: F=-130130.481249 eV  dr2=4.61e-4  M=0.000 μB ∫|m|=0.183 μB
SCF iter  22: F=-130130.482111 eV  dr2=1.15e-10  M=0.000 μB ∫|m|=0.000 μB
SCF converged after 22 iterations
Magnetization: 0.0000 μB (212.0000 up, 212.0000 down)
Absolute magnetization: 0.0001 μB (∫|ρ↑−ρ↓|, with the PAW one-centre terms)
E sigma→0 (E₀):  -130130.482111 eV

Our DFT code, spin-polarised r²SCAN, polymorph S45, seeded moments: opposed 2 (some lines and columns)
Crystal: 57 atoms, lattice volume = 1822.243 Å³
Starting moments: Σ|m| = 57 μB on 57 of 57 sites
SCF iter   1: F=-128994.591416 eV  dr2=1.23e3  M=2.704 μB ∫|m|=27.225 μB
SCF iter   2: F=-130119.652025 eV  dr2=2.76e1  M=0.000 μB ∫|m|=6.807 μB
SCF iter  11: F=-130130.479974 eV  dr2=5.38e-4  M=0.000 μB ∫|m|=0.203 μB
SCF iter  21: F=-130130.482111 eV  dr2=1.31e-9  M=0.000 μB ∫|m|=0.000 μB
SCF converged after 21 iterations
Magnetization: 0.0000 μB (212.0000 up, 212.0000 down)
Absolute magnetization: 0.0001 μB (∫|ρ↑−ρ↓|, with the PAW one-centre terms)
E sigma→0 (E₀):  -130130.482111 eV

Our DFT code, spin-polarised r²SCAN, polymorph S5, seeded moments: parallel (some lines and columns)
Crystal: 57 atoms, lattice volume = 1800.751 Å³
Starting moments: Σ|m| = 57 μB on 57 of 57 sites
SCF iter   1: F=-129001.351380 eV  dr2=1.23e3  M=28.184 μB ∫|m|=29.949 μB
SCF iter   2: F=-130121.336817 eV  dr2=2.63e1  M=0.000 μB ∫|m|=3.711 μB
SCF iter  10: F=-130130.512391 eV  dr2=4.45e-3  M=0.000 μB ∫|m|=0.041 μB
SCF iter  19: F=-130130.513881 eV  dr2=1.13e-9  M=0.000 μB ∫|m|=0.000 μB
SCF converged after 19 iterations
Magnetization: 0.0000 μB (212.0000 up, 212.0000 down)
Absolute magnetization: 0.0001 μB (∫|ρ↑−ρ↓|, with the PAW one-centre terms)
E sigma→0 (E₀):  -130130.513881 eV

Our DFT code, spin-polarised r²SCAN, polymorph S5, seeded moments: opposed 1 (some lines and columns)
Crystal: 57 atoms, lattice volume = 1800.751 Å³
Starting moments: Σ|m| = 57 μB on 57 of 57 sites
SCF iter   1: F=-128888.172343 eV  dr2=1.34e3  M=3.321 μB ∫|m|=32.213 μB
SCF iter   2: F=-130119.226345 eV  dr2=2.79e1  M=0.000 μB ∫|m|=9.426 μB
SCF iter  12: F=-130130.512727 eV  dr2=6.17e-4  M=0.000 μB ∫|m|=0.220 μB
SCF iter  23: F=-130130.513881 eV  dr2=3.39e-11  M=0.000 μB ∫|m|=0.000 μB
SCF converged after 23 iterations
Magnetization: 0.0000 μB (212.0000 up, 212.0000 down)
Absolute magnetization: 0.0001 μB (∫|ρ↑−ρ↓|, with the PAW one-centre terms)
E sigma→0 (E₀):  -130130.513881 eV

Our DFT code, spin-polarised r²SCAN, polymorph S5, seeded moments: opposed 2 (some lines and columns)
Crystal: 57 atoms, lattice volume = 1800.751 Å³
Starting moments: Σ|m| = 57 μB on 57 of 57 sites
SCF iter   1: F=-128954.499372 eV  dr2=1.28e3  M=1.225 μB ∫|m|=30.267 μB
SCF iter   2: F=-130119.362625 eV  dr2=2.80e1  M=0.000 μB ∫|m|=7.554 μB
SCF iter  12: F=-130130.512889 eV  dr2=3.95e-4  M=0.000 μB ∫|m|=0.171 μB
SCF iter  22: F=-130130.513881 eV  dr2=2.32e-10  M=0.000 μB ∫|m|=0.000 μB
SCF converged after 22 iterations
Magnetization: 0.0000 μB (212.0000 up, 212.0000 down)
Absolute magnetization: 0.0001 μB (∫|ρ↑−ρ↓|, with the PAW one-centre terms)
E sigma→0 (E₀):  -130130.513881 eV

Our DFT code, spin-polarised r²SCAN, polymorph S6, seeded moments: parallel (some lines and columns)
Crystal: 57 atoms, lattice volume = 1792.852 Å³
Starting moments: Σ|m| = 57 μB on 57 of 57 sites
SCF iter   1: F=-129007.856028 eV  dr2=1.22e3  M=27.653 μB ∫|m|=29.433 μB
SCF iter   2: F=-130120.226074 eV  dr2=2.80e1  M=0.000 μB ∫|m|=3.724 μB
SCF iter  10: F=-130130.481279 eV  dr2=8.23e-3  M=0.000 μB ∫|m|=0.044 μB
SCF iter  19: F=-130130.483506 eV  dr2=1.63e-9  M=0.000 μB ∫|m|=0.000 μB
SCF converged after 19 iterations
Magnetization: 0.0000 μB (212.0000 up, 212.0000 down)
Absolute magnetization: 0.0001 μB (∫|ρ↑−ρ↓|, with the PAW one-centre terms)
E sigma→0 (E₀):  -130130.483506 eV

Our DFT code, spin-polarised r²SCAN, polymorph S6, seeded moments: opposed 1 (some lines and columns)
Crystal: 57 atoms, lattice volume = 1792.852 Å³
Starting moments: Σ|m| = 57 μB on 57 of 57 sites
SCF iter   1: F=-128930.853948 eV  dr2=1.30e3  M=1.354 μB ∫|m|=31.288 μB
SCF iter   2: F=-130118.931824 eV  dr2=2.83e1  M=0.000 μB ∫|m|=9.033 μB
SCF iter  12: F=-130130.482416 eV  dr2=5.63e-4  M=0.000 μB ∫|m|=0.206 μB
SCF iter  23: F=-130130.483506 eV  dr2=6.77e-11  M=0.000 μB ∫|m|=0.000 μB
SCF converged after 23 iterations
Magnetization: 0.0000 μB (212.0000 up, 212.0000 down)
Absolute magnetization: 0.0001 μB (∫|ρ↑−ρ↓|, with the PAW one-centre terms)
E sigma→0 (E₀):  -130130.483506 eV

Our DFT code, spin-polarised r²SCAN, polymorph S6, seeded moments: opposed 2 (some lines and columns)
Crystal: 57 atoms, lattice volume = 1792.852 Å³
Starting moments: Σ|m| = 57 μB on 57 of 57 sites
SCF iter   1: F=-128937.666538 eV  dr2=1.29e3  M=-2.278 μB ∫|m|=29.401 μB
SCF iter   2: F=-130119.320103 eV  dr2=2.82e1  M=0.000 μB ∫|m|=7.183 μB
SCF iter  12: F=-130130.482576 eV  dr2=3.48e-4  M=0.000 μB ∫|m|=0.158 μB
SCF iter  22: F=-130130.483506 eV  dr2=2.87e-10  M=0.000 μB ∫|m|=0.000 μB
SCF converged after 22 iterations
Magnetization: 0.0000 μB (212.0000 up, 212.0000 down)
Absolute magnetization: 0.0001 μB (∫|ρ↑−ρ↓|, with the PAW one-centre terms)
E sigma→0 (E₀):  -130130.483506 eV

Our DFT code, spin-polarised r²SCAN, polymorph S7, seeded moments: parallel (some lines and columns)
Crystal: 57 atoms, lattice volume = 1795.063 Å³
Starting moments: Σ|m| = 57 μB on 57 of 57 sites
SCF iter   1: F=-128982.963897 eV  dr2=1.25e3  M=27.489 μB ∫|m|=29.286 μB
SCF iter   2: F=-130120.683250 eV  dr2=2.73e1  M=0.000 μB ∫|m|=3.712 μB
SCF iter  10: F=-130130.469227 eV  dr2=7.08e-3  M=0.000 μB ∫|m|=0.042 μB
SCF iter  19: F=-130130.471288 eV  dr2=1.65e-9  M=0.000 μB ∫|m|=0.000 μB
SCF converged after 19 iterations
Magnetization: 0.0000 μB (212.0000 up, 212.0000 down)
Absolute magnetization: 0.0001 μB (∫|ρ↑−ρ↓|, with the PAW one-centre terms)
E sigma→0 (E₀):  -130130.471288 eV

Our DFT code, spin-polarised r²SCAN, polymorph S7, seeded moments: opposed 1 (some lines and columns)
Crystal: 57 atoms, lattice volume = 1795.063 Å³
Starting moments: Σ|m| = 57 μB on 57 of 57 sites
SCF iter   1: F=-128897.029809 eV  dr2=1.34e3  M=1.515 μB ∫|m|=31.679 μB
SCF iter   2: F=-130119.152633 eV  dr2=2.80e1  M=0.000 μB ∫|m|=9.058 μB
SCF iter  12: F=-130130.470235 eV  dr2=5.48e-4  M=0.000 μB ∫|m|=0.203 μB
SCF iter  22: F=-130130.471288 eV  dr2=1.81e-10  M=0.000 μB ∫|m|=0.000 μB
SCF converged after 22 iterations
Magnetization: 0.0000 μB (212.0000 up, 212.0000 down)
Absolute magnetization: 0.0001 μB (∫|ρ↑−ρ↓|, with the PAW one-centre terms)
E sigma→0 (E₀):  -130130.471288 eV

Our DFT code, spin-polarised r²SCAN, polymorph S7, seeded moments: opposed 2 (some lines and columns)
Crystal: 57 atoms, lattice volume = 1795.063 Å³
Starting moments: Σ|m| = 57 μB on 57 of 57 sites
SCF iter   1: F=-128916.341800 eV  dr2=1.32e3  M=3.731 μB ∫|m|=30.176 μB
SCF iter   2: F=-130119.407208 eV  dr2=2.80e1  M=0.000 μB ∫|m|=7.523 μB
SCF iter  12: F=-130130.470411 eV  dr2=3.51e-4  M=0.000 μB ∫|m|=0.162 μB
SCF iter  22: F=-130130.471288 eV  dr2=7.88e-11  M=0.000 μB ∫|m|=0.000 μB
SCF converged after 22 iterations
Magnetization: 0.0000 μB (212.0000 up, 212.0000 down)
Absolute magnetization: 0.0001 μB (∫|ρ↑−ρ↓|, with the PAW one-centre terms)
E sigma→0 (E₀):  -130130.471288 eV

Our DFT code, spin-polarised r²SCAN, polymorph S8, seeded moments: parallel (some lines and columns)
Crystal: 57 atoms, lattice volume = 1801.763 Å³
Starting moments: Σ|m| = 57 μB on 57 of 57 sites
SCF iter   1: F=-129017.324893 eV  dr2=1.21e3  M=28.100 μB ∫|m|=29.875 μB
SCF iter   2: F=-130121.358443 eV  dr2=2.62e1  M=0.000 μB ∫|m|=3.712 μB
SCF iter  10: F=-130130.489856 eV  dr2=4.66e-3  M=0.000 μB ∫|m|=0.047 μB
SCF iter  19: F=-130130.491300 eV  dr2=1.12e-9  M=0.000 μB ∫|m|=0.000 μB
SCF converged after 19 iterations
Magnetization: 0.0000 μB (212.0000 up, 212.0000 down)
Absolute magnetization: 0.0001 μB (∫|ρ↑−ρ↓|, with the PAW one-centre terms)
E sigma→0 (E₀):  -130130.491300 eV

Our DFT code, spin-polarised r²SCAN, polymorph S8, seeded moments: opposed 1 (some lines and columns)
Crystal: 57 atoms, lattice volume = 1801.763 Å³
Starting moments: Σ|m| = 57 μB on 57 of 57 sites
SCF iter   1: F=-128914.838824 eV  dr2=1.32e3  M=-3.281 μB ∫|m|=30.623 μB
SCF iter   2: F=-130119.246686 eV  dr2=2.78e1  M=0.000 μB ∫|m|=9.149 μB
SCF iter  12: F=-130130.490387 eV  dr2=4.40e-4  M=0.000 μB ∫|m|=0.190 μB
SCF iter  22: F=-130130.491300 eV  dr2=1.12e-10  M=0.000 μB ∫|m|=0.000 μB
SCF converged after 22 iterations
Magnetization: 0.0000 μB (212.0000 up, 212.0000 down)
Absolute magnetization: 0.0001 μB (∫|ρ↑−ρ↓|, with the PAW one-centre terms)
E sigma→0 (E₀):  -130130.491300 eV

Our DFT code, spin-polarised r²SCAN, polymorph S8, seeded moments: opposed 2 (some lines and columns)
Crystal: 57 atoms, lattice volume = 1801.763 Å³
Starting moments: Σ|m| = 57 μB on 57 of 57 sites
SCF iter   1: F=-128957.242994 eV  dr2=1.27e3  M=9.913 μB ∫|m|=29.685 μB
SCF iter   2: F=-130119.483035 eV  dr2=2.79e1  M=0.000 μB ∫|m|=7.131 μB
SCF iter  12: F=-130130.490391 eV  dr2=3.38e-4  M=0.000 μB ∫|m|=0.156 μB
SCF iter  22: F=-130130.491300 eV  dr2=3.25e-10  M=0.000 μB ∫|m|=0.000 μB
SCF converged after 22 iterations
Magnetization: 0.0000 μB (212.0000 up, 212.0000 down)
Absolute magnetization: 0.0001 μB (∫|ρ↑−ρ↓|, with the PAW one-centre terms)
E sigma→0 (E₀):  -130130.491300 eV
